# Thermal expansion and heat capacity: NaZn6Cu6Ag5I24, polymorph S892

The nominal charges in NaZn6Cu6Ag5I24 are Na +1, Zn +2, Cu +1, Ag +1 and I -1.

Thermal expansion and heat capacity of polymorph S892, from harmonic phonons in the learned potential
| At 300 K | Value | Error bar | The bar covers |
| --- | --- | --- | --- |
| Volume expansion, first order (10⁻⁶/K) | 66.9 | ±8.6 | supercell, mesh and strain; the two theories |
| Volume expansion, quasi-harmonic over volume (10⁻⁶/K) | 75.4 | ±9.3 | the two theories; the fit's range |
| Grüneisen parameter, αBV/Cv | 1.07 | ±0.14 | supercell, mesh and strain; the two theories |
| Cp (J/(K mol of atoms)) | 24.91 | ±0.14 | supercell, mesh and strain; the expansion's bar |
| Vibrational entropy (J/(K mol of atoms)) | 49.48 | ±0.01 | supercell, mesh and strain |
| Static bulk modulus (GPa) | 19.7 | ±0.1 | supercell, mesh and strain |
| Bulk modulus, quasi-harmonic over volume (GPa) | 17.0 | ±0.5 | the fit's range |
| Cp (J/(g K)) | 0.239 | ±0.001 | supercell, mesh and strain; the expansion's bar |
| Debye temperature of the hot limit, from the mean square frequency (K) | 204 | not calculated | nothing |

Linear expansion of S892 at 300 K, to first order (10⁻⁶/K)
| Run | Along a | Along b | Along c | Least principal value | Middle | Greatest |
| --- | --- | --- | --- | --- | --- | --- |
| Main | 24.6 | 20.6 | 21.9 | 20.1 | 20.6 | 26.3 |
| Repeated with other settings | 23.6 | 21.0 | 21.2 | 19.9 | 20.6 | 25.1 |

Against temperature
| T (K) | Volume expansion, first order (10⁻⁶/K) | Volume expansion, quasi-harmonic over volume (10⁻⁶/K) | Cp, first order (J/(g K)) | Bulk modulus, quasi-harmonic over volume (GPa) |
| --- | --- | --- | --- | --- |
| 100 | 57.1 | 58.4 | 0.200 | 18.8 |
| 200 | 65.1 | 69.8 | 0.231 | 17.9 |
| 300 | 66.9 | 75.4 | 0.239 | 17.0 |
| 400 | 67.5 | 80.5 | 0.243 | 16.0 |
| 600 | 68.0 | 91.9 | 0.248 | 14.1 |

Sources of the error bar on the first-order volume expansion of S892, added in quadrature
| Source | Arithmetic | Change (10⁻⁶/K) |
| --- | --- | --- |
| supercell, mesh and strain | 65.58 − 66.88 | −1.30 |
| the two theories | 75.41 − 66.88 | 8.53 |

Limits and warnings
No bar covers anharmonicity beyond the quasi-harmonic level or the functional's error.
In S892 49% of the rms force at 600 K isn't harmonic, so its values at that temperature and above are rough.
For Cu in S892 50% of the rms force isn't harmonic at 300 K, so that element's motion is rough from there.
No separate long-range electric term is added to the phonons, so the splitting of longitudinal from transverse optical modes is missing at Γ and rough near it.
Values above room temperature assume that the phase survives.

Wall time and hardware
The relaxation and the phonons at rest, under strain and at each volume, with their tests, in the learned potential, for S892 (42 atoms in the cell): 11 s on one H100 and 20 CPU cores, both shared with up to five other calculations.


The route over volume fits a parabola to the phonons' free energy and entropy. On the same volumes, other polynomials give:
| T (K) | Fit | Volume expansion (10⁻⁶/K) | Bulk modulus (GPa) |
| --- | --- | --- | --- |
| 600 | Parabola, as above | 91.9 | 14.1 |
| 600 | Cubic | 105.8 | 12.4 |
| 600 | Quartic | 114.9 | 11.0 |
So these quasi-harmonic values hang on the fit's order, which no bar covers. The higher orders also follow the noise more, so they
  don't replace the parabola's.